# Excerpts of the DFT runs: LuGa2W3

Calculated with VASP (r²SCAN+rVV10).

LuGa2W3 is treated as an alloy, with no charges.

VASP, the last line of OSZICAR for every state that had DFT:
polymorph S1, state S1, 24 atoms: 1 F= -.88058244E+03 E0= -.88056969E+03  d E =-.254948E-01
    E0 / atoms = -880.56969 / 24 = -36.69040 eV
polymorph S2, state S2, 24 atoms: 1 F= -.88055698E+03 E0= -.88054331E+03  d E =-.273275E-01
    E0 / atoms = -880.54331 / 24 = -36.68930 eV
polymorph S3, state S3, 48 atoms: 1 F= -.17609653E+04 E0= -.17609356E+04  d E =-.593376E-01
    E0 / atoms = -1760.93560 / 48 = -36.68616 eV
polymorph S4, state S4, 48 atoms: 1 F= -.17609578E+04 E0= -.17609295E+04  d E =-.566885E-01
    E0 / atoms = -1760.92950 / 48 = -36.68603 eV
The same for the competing phases that are in no reaction up to 1200 K:
Ga3Lu, 4 atoms: 1 F= -.72382682E+02 E0= -.72380143E+02  d E =-.507812E-02
    E0 / atoms = -72.38014 / 4 = -18.09504 eV
Ga5Lu3, 16 atoms: 1 F= -.34454227E+03 E0= -.34452927E+03  d E =-.260040E-01
    E0 / atoms = -344.52927 / 16 = -21.53308 eV

VASP's OSZICAR for state S1:
       N       E                     dE             d eps       ncg     rms          rms(c)
DAV:   1    -0.884084555303E+03   -0.88408E+03   -0.21010E+01 24224   0.207E+01    0.102E+02
DAV:   2    -0.883911780066E+03    0.17278E+00   -0.32116E+01 26728   0.363E+01    0.843E+01
DAV:   3    -0.892682350421E+03   -0.87706E+01   -0.58076E+01 25536   0.360E+01    0.269E+01
DAV:   4    -0.879859558336E+03    0.12823E+02   -0.55752E+01 27648   0.397E+01    0.750E+00
DAV:   5    -0.880440198150E+03   -0.58064E+00   -0.12286E+01 23680   0.830E+00    0.115E+01
DAV:   6    -0.880626351864E+03   -0.18615E+00   -0.14947E+00 24032   0.281E+00    0.160E+01
DAV:   7    -0.880645891533E+03   -0.19540E-01   -0.12434E-01 30864   0.104E+00    0.192E+01
DAV:   8    -0.880664583297E+03   -0.18692E-01   -0.52752E-02 26944   0.152E+00    0.108E+01
DAV:   9    -0.880630404632E+03    0.34179E-01   -0.52391E-02 23976   0.112E+00    0.761E+00
DAV:  10    -0.880622019160E+03    0.83855E-02   -0.62838E-02 24056   0.135E+00    0.106E+01
DAV:  11    -0.880622497514E+03   -0.47835E-03   -0.39442E-02 24312   0.980E-01    0.159E+01
DAV:  12    -0.880618030862E+03    0.44667E-02   -0.15372E-02 24400   0.557E-01    0.141E+01
DAV:  13    -0.880607170186E+03    0.10861E-01   -0.82511E-03 26896   0.555E-01    0.114E+01
DAV:  14    -0.880606376682E+03    0.79350E-03   -0.72604E-03 27032   0.427E-01    0.130E+01
DAV:  15    -0.880605429135E+03    0.94755E-03   -0.21203E-03 23008   0.146E-01    0.127E+01
DAV:  16    -0.880604485000E+03    0.94413E-03   -0.40738E-04 27744   0.631E-02    0.126E+01
DAV:  17    -0.880601444599E+03    0.30404E-02   -0.56451E-04 21336   0.130E-01    0.119E+01
DAV:  18    -0.880588818254E+03    0.12626E-01   -0.17211E-02 24368   0.873E-01    0.848E+00
DAV:  19    -0.880587088557E+03    0.17297E-02   -0.32772E-03 24784   0.263E-01    0.708E+00
DAV:  20    -0.880585884230E+03    0.12043E-02   -0.81343E-04 24800   0.118E-01    0.632E+00
DAV:  21    -0.880583942675E+03    0.19416E-02   -0.13378E-03 21016   0.152E-01    0.475E+00
DAV:  22    -0.880582794465E+03    0.11482E-02   -0.19340E-03 23816   0.293E-01    0.358E+00
DAV:  23    -0.880582283368E+03    0.51110E-03   -0.17497E-03 24608   0.375E-01    0.205E+00
DAV:  24    -0.880582198788E+03    0.84580E-04   -0.10730E-03 25072   0.348E-01    0.988E-01
DAV:  25    -0.880582303938E+03   -0.10515E-03   -0.56999E-04 24216   0.680E-02    0.540E-01
DAV:  26    -0.880582369496E+03   -0.65558E-04   -0.11724E-04 21168   0.503E-02    0.244E-01
DAV:  27    -0.880582383291E+03   -0.13795E-04   -0.30572E-05 17472   0.186E-02    0.168E-01
DAV:  28    -0.880582441081E+03   -0.57790E-04   -0.44093E-05 17336   0.365E-02    0.110E-01
DAV:  29    -0.880582440941E+03    0.13986E-06   -0.19674E-05 14296   0.726E-02
   1 F= -.88058244E+03 E0= -.88056969E+03  d E =-.254948E-01

VASP's OUTCAR for state S1, positions and forces, with the atoms in the order Ga Ga Ga Ga Ga Ga Ga Ga Lu Lu Lu Lu W W W W W W W W W W W W:
 POSITION                                       TOTAL-FORCE (eV/Angst)
 -----------------------------------------------------------------------------------
     -3.30495     -1.10199     -3.00889         0.001197      0.000000      0.000664
     -1.93288     -3.30596    -13.63266         0.001316     -0.000000     -0.005692
     -1.61969     -3.30596    -11.15787        -0.001197     -0.000000     -0.000664
     -2.99176     -1.10199     -0.53410        -0.001316      0.000000      0.005692
      0.02292     -1.10199     -3.00982        -0.001697      0.000000      0.000723
     -4.63197     -3.30596    -13.63321        -0.002776     -0.000000     -0.002060
     -4.94756     -3.30596    -11.15695         0.001697      0.000000     -0.000723
     -0.29267     -1.10199     -0.53355         0.002776      0.000000      0.002060
     -4.92642     -3.30596     -2.10560        -0.000059     -0.000000      0.010916
     -3.28388     -1.10199    -12.05199         0.000511      0.000000     -0.009205
     -1.64076     -3.30596     -2.11478        -0.000511     -0.000000      0.009205
      0.00178     -1.10199    -12.06116         0.000059      0.000000     -0.010916
     -3.28084     -1.10199     -7.10398         0.000466     -0.000000     -0.003585
     -1.64225     -1.10199     -4.96173         0.002130      0.000000      0.013322
     -3.28239     -3.30596     -9.20504        -0.002130     -0.000000     -0.013322
     -1.64380     -3.30596     -7.06278        -0.000466     -0.000000      0.003585
     -3.28461     -3.30596     -4.80506         0.000898     -0.000000     -0.006743
     -1.64002     -1.10199     -9.36171        -0.000898      0.000000      0.006743
     -0.00199     -1.10199     -7.10558         0.000807     -0.000000     -0.001805
     -4.92541     -1.10199     -4.97075         0.000408     -0.000000      0.012141
      0.00077     -3.30596     -9.19602        -0.000408      0.000000     -0.012141
     -4.92265     -3.30596     -7.06118        -0.000807      0.000000      0.001805
      0.00186     -3.30596     -4.80576        -0.000881     -0.000000     -0.006314
     -4.92650     -1.10199     -9.36100         0.000881     -0.000000      0.006314
 -----------------------------------------------------------------------------------
    total drift:                               -0.000000     -0.000000      0.000000
